# Powder patterns and thermal motion: Sc2SnI8, polymorph S7

DFT here is VASP in r²SCAN+rVV10.

The nominal charges in Sc2SnI8 are Sc +3, Sn +2 and I -1.

Conventional cell of polymorph S7 at 300 K, from DFT's static cell and the learned potential's expansion by zero-point and thermal motion together
| Space group | a (Å) | b | c | α (°) | β | γ |
| --- | --- | --- | --- | --- | --- | --- |
| P-1 | 7.437 | 15.365 | 17.255 | 64.9 | 90.1 | 85.9 |

Its highest X-ray peaks from 2θ = 3.1° to 70°, simulated for a wavelength of 1.5406 Å and lines 0.12° wide, each given by the reflection that adds the most at its top, and how far the learned potential's own cell would shift that
| h k l | d (Å) | 2θ (°) | Peak's height (highest = 100) | Shift in 2θ (°) |
| --- | --- | --- | --- | --- |
| 1 0 −4 | 3.506 | 25.39 | 22 | 0.21 |
| 0 4 0 | 3.468 | 25.67 | 42 | 0.32 |
| 1 0 4 | 3.405 | 26.15 | 37 | 0.23 |
| 2 2 0 | 3.384 | 26.32 | 28 | 0.22 |
| 1 4 4 | 3.157 | 28.24 | 100 | 0.29 |
| 3 2 4 | 2.148 | 42.03 | 36 | 0.37 |

Mean square displacements in S7 at 300 K, in the learned potential (Å²)
| Sc | Sn | I |
| --- | --- | --- |
| 0.0196 | 0.0274 | 0.0258 |

Limits and warnings
Texture, absorption, anomalous scattering and diffuse scattering are left out.
With the force constants interpolated between the supercell's own wave vectors, S7 has imaginary modes down to 0.17i THz, which are left out of any sum that meets them. At q = (0, 1/5, −1/10) in the conventional cell's reciprocal axes, interpolation gives 0.17i THz, and a supercell that holds that wave vector gives 0.19 THz. So that mode is an artefact of the interpolation.
For Sn in S7 43% of the rms force isn't harmonic at 600 K, so that element's motion is rough from there.
No separate long-range electric term is added to the phonons, so the splitting of longitudinal from transverse optical modes is missing at Γ and rough near it.
